# A search for the easiest sulfiding for S4: Y2V4Cu3O16

Its self-consistent runs, the preliminary ones and those for corrections included. Energies and band edges depend on the cutoff and k-points, and different programs and functionals share no zero
| Program | Functional | Cutoff (eV) | Cell | Å³/atom | k-points | Energy (eV) | Pressure (GPa) | Largest force (eV/Å) |
| --- | --- | --- | --- | --- | --- | --- | --- | --- |
| VASP | r2scan+rvv10 (spin) | 500 | Cu2O2 | 10.677 | 42 | −35.73753 |  | 0.0055 |
| VASP | r2scan+rvv10 (spin) | 600 | Cu2O2 | 10.638 | 57 | −35.72753 | −0.049 | 0.0028 |
| VASP | r2scan+rvv10 | 500 | Cu2O2 | 10.638 | 86 | −35.61277 |  | 0.0047 |
| VASP | r2scan+rvv10 (spin) | 500 | Cu2O2 | 10.638 | 86 | −35.73979 |  | 0.0046 |
| VASP | r2scan+rvv10 (spin) | 500 | Cu2O2 | 10.638 | 86 | −35.78829 |  | 0.0045 |
| VASP | r2scan+rvv10 (spin) | 500 | Cu4O4 | 10.638 | 48 | −71.57899 |  | 0.0021 |
| VASP | r2scan+rvv10 (spin) | 500 | Cu4O4 | 10.638 | 48 | −71.57279 |  | 0.0023 |
| VASP | r2scan+rvv10 (spin) | 500 | Cu4O4 | 10.638 | 50 | −71.60525 |  | 0.1669 |
| VASP | r2scan+rvv10 (spin) | 500 | Cu2O2 | 10.638 | 95 | −35.73916 |  | 0.0037 |
| VASP | r2scan+rvv10 (spin) | 500 | Cu8O8 | 10.638 | 24 | −143.19532 |  | 0.0030 |
| VASP | r2scan+rvv10 (spin) | 500 | Cu4O4 | 10.638 | 44 | −71.63943 |  | 0.0031 |
| VASP | r2scan+rvv10 (spin) | 500 | Cu2O2 | 10.638 | 88 | −35.73871 |  | 0.0046 |
| VASP | r2scan+rvv10 (spin) | 600 | Cu4O4 | 10.656 | 21 | −71.61366 | 0.122 | 0.0061 |
| VASP | r2scan+rvv10 | 600 | Cu2O2 | 10.624 | 57 | −35.60777 | −0.077 | 0.0116 |
| VASP | r2scan+rvv10 (spin) | 600 | Cu4O4 | 10.656 | 58 | −71.61345 | −0.018 | 0.0073 |
| VASP | r2scan+rvv10 | 600 | Cu2O2 | 10.624 | 728 | −35.60752 | −0.065 | 0.0120 |
| VASP | r2scan+rvv10 (spin) | 500 | V2Cu1O6 | 10.893 | 31 | −96.20524 |  | 0.5282 |
| VASP | r2scan+rvv10 (spin) | 600 | V2Cu1O6 | 10.672 | 31 | −96.25781 | 0.055 | 0.0121 |
| VASP | r2scan+rvv10 (spin) | 600 | V2Cu1O6 | 10.672 | 148 | −96.25689 | 0.230 | 0.0130 |
| VASP | r2scan+rvv10 | 500 | V2Cu1O6 | 10.672 | 58 | −95.91128 |  | 0.3575 |
| VASP | r2scan+rvv10 (spin) | 500 | V2Cu1O6 | 10.672 | 58 | −96.22367 |  | 0.0237 |
| VASP | r2scan+rvv10 (spin) | 500 | V4Cu2O12 | 10.672 | 30 | −192.45794 |  | 0.0429 |
| VASP | r2scan+rvv10 (spin) | 500 | V4Cu2O12 | 10.672 | 31 | −192.47179 |  | 0.0432 |
| VASP | r2scan+rvv10 (spin) | 500 | V2Cu1O6 | 10.672 | 61 | −96.22383 |  | 0.0233 |
| VASP | r2scan+rvv10 (spin) | 600 | V4Cu2O12 | 10.672 | 62 | −192.53387 | 0.182 | 0.0554 |
| VASP | r2scan+rvv10 (spin) | 500 | Y2V2O8 | 13.346 | 6 | −157.86786 |  | 0.3631 |
| VASP | r2scan+rvv10 | 600 | Y2V2O8 | 13.202 | 6 | −157.92744 | −0.008 | 0.0101 |
| VASP | r2scan+rvv10 | 600 | Y2V2O8 | 13.202 | 18 | −157.92775 | 0.026 | 0.0113 |
| VASP | r2scan+rvv10 | 600 | S1H2 | 650.000 | 1 | −14.82476 | −0.001 | 0.0001 |
| VASP | r2scan+rvv10 | 600 | S1H2 | 650.000 | 1 | −14.82476 | −0.001 | 0.0002 |
| VASP | r2scan+rvv10 | 600 | O1H2 | 650.000 | 1 | −15.06425 | −0.002 | 0.0013 |
| VASP | r2scan+rvv10 | 600 | O1H2 | 650.000 | 1 | −15.06427 | −0.002 | 0.0012 |
| VASP | r2scan+rvv10 (spin) | 500 | Cu6S4 | 15.237 | 9 | −97.33141 |  | 0.0318 |
| VASP | r2scan+rvv10 (spin) | 600 | Cu6S4 | 15.078 | 12 | −97.33013 | 0.013 | 0.0137 |
| VASP | r2scan+rvv10 | 500 | Cu6S4 | 15.078 | 27 | −97.31460 |  | 0.0462 |
| VASP | r2scan+rvv10 (spin) | 500 | Cu6S4 | 15.078 | 27 | −97.34802 |  | 0.0184 |
| VASP | r2scan+rvv10 (spin) | 500 | Cu6S4 | 15.078 | 27 | −97.31560 |  | 0.0458 |
| VASP | r2scan+rvv10 (spin) | 500 | Cu12S8 | 15.078 | 18 | −194.64614 |  | 0.0406 |
| VASP | r2scan+rvv10 (spin) | 500 | Cu6S4 | 15.078 | 30 | −97.34825 |  | 0.0209 |
| VASP | r2scan+rvv10 (spin) | 500 | Cu12S8 | 15.078 | 18 | −194.66854 |  | 0.0250 |
| VASP | r2scan+rvv10 (spin) | 500 | Cu12S8 | 15.078 | 24 | −194.63443 |  | 0.0506 |
| VASP | r2scan+rvv10 (spin) | 500 | Cu6S4 | 15.078 | 33 | −97.34863 |  | 0.0198 |
| VASP | r2scan+rvv10 (spin) | 500 | Cu6S4 | 15.075 | 16 | −97.34272 |  | 0.1062 |
| VASP | r2scan+rvv10 (spin) | 500 | Cu6S4 | 15.078 | 12 | −97.35792 |  | 0.0231 |
| VASP | r2scan+rvv10 (spin) | 500 | Cu6S4 | 15.075 | 16 | −97.34865 |  | 0.1549 |
| VASP | r2scan+rvv10 (spin) | 500 | Cu6S4 | 15.075 | 16 | −97.31817 |  | 0.1334 |
| VASP | r2scan+rvv10 (spin) | 500 | Cu6S4 | 15.075 | 16 | −97.32238 |  | 0.1846 |
| VASP | r2scan+rvv10 (spin) | 600 | Cu6S4 | 15.078 | 42 | −97.32823 | 0.064 | 0.0184 |
| VASP | r2scan+rvv10 (spin) | 500 | V2O4 | 9.779 | 15 | −70.80992 |  | 0.0001 |
| VASP | r2scan+rvv10 (spin) | 600 | V2O4 | 9.656 | 24 | −70.82915 | 0.282 | 0.0129 |
| VASP | r2scan+rvv10 | 500 | V2O4 | 9.656 | 36 | −70.33132 |  | 0.1466 |
| VASP | r2scan+rvv10 (spin) | 500 | V2O4 | 9.656 | 36 | −70.79242 |  | 0.0370 |
| VASP | r2scan+rvv10 (spin) | 500 | V2O4 | 9.656 | 36 | −70.51815 |  | 0.0458 |
| VASP | r2scan+rvv10 (spin) | 500 | V4O8 | 9.656 | 20 | −141.09201 |  | 0.5440 |
| VASP | r2scan+rvv10 (spin) | 500 | V4O8 | 9.656 | 28 | −141.24445 |  | 0.0790 |
| VASP | r2scan+rvv10 (spin) | 500 | V4O8 | 9.656 | 18 | −141.09711 |  | 0.5008 |
| VASP | r2scan+rvv10 (spin) | 500 | V2O4 | 9.656 | 36 | −70.79461 |  | 0.0437 |
| VASP | r2scan+rvv10 (spin) | 600 | V4O8 | 9.644 | 15 | −141.08275 | 0.143 | 0.0160 |
| VASP | r2scan+rvv10 (spin) | 600 | V2O4 | 9.656 | 90 | −70.82967 | 0.245 | 0.0396 |
| VASP | r2scan+rvv10 (spin) | 600 | V4O8 | 9.644 | 50 | −141.08182 | 0.202 | 0.0178 |
| VASP | r2scan+rvv10 (spin) | 600 | V4O8 | 9.704 | 15 | −141.38358 | 0.290 | 0.0305 |
| VASP | r2scan+rvv10 (spin) | 600 | V4O8 | 9.704 | 30 | −141.38592 | 0.296 | 0.0263 |
| VASP | r2scan+rvv10 (spin) | 500 | V2Cu2O6 | 9.872 | 14 | −106.99961 |  | 0.2339 |
| VASP | r2scan+rvv10 | 600 | V2Cu2O6 | 9.734 | 14 | −107.05013 | 0.247 | 0.0099 |
| VASP | r2scan+rvv10 | 600 | V2Cu2O6 | 9.734 | 40 | −107.05047 | 0.127 | 0.0084 |
| VASP | r2scan+rvv10 (spin) | 500 | V2Cu2O6 | 9.734 | 18 | −107.01889 |  | 0.0169 |
| VASP | r2scan+rvv10 | 500 | V2Cu2O6 | 9.734 | 18 | −107.01889 |  | 0.0194 |
| VASP | r2scan+rvv10 (spin) | 500 | Y8S12O48 | 16.224 | 4 | −690.12109 |  | 0.0862 |
| VASP | r2scan+rvv10 | 600 | Y8S12O48 | 15.820 | 3 | −690.50100 | −0.028 | 0.0233 |
| VASP | r2scan+rvv10 | 600 | Y8S12O48 | 15.820 | 10 | −690.50245 | −0.078 | 0.0227 |
